# Local structure and the atoms' vibrations: K12Mg4Zn3Sn5F36, polymorph F2

The nominal charges in K12Mg4Zn3Sn5F36 are K +1, Mg +2, Zn +2, Sn +2 and F -1.

Local structure and the atoms' vibrations of polymorph F2: near contacts, from the learned potential's harmonic phonons
Polymorph F2 is an ensemble of orderings, and the values are those of ordering F2-7 (P1, 60 atoms) alone. It stands for 55% of the weight at 300 K, which is its own and that of any other orderings that weren't calculated and are assigned to it. It is periodic, so disorder among the sites isn't included.
| Pair | Contacts in the primitive cell | Mean length (Å) | Static variance (Å²) | Thermal σ² at 20 K (Å²) | At 300 K | Range of lengths (Å) | Range of σ² at 300 K |
| --- | --- | --- | --- | --- | --- | --- | --- |
| Mg–F | 24 | 1.985 | 0.0014 | 0.0039 | 0.0058 | 1.896 to 2.054 | 0.0040 to 0.0080 |
| K–F | 123 | 2.821 | 0.0157 | 0.0085 | 0.0289 | 2.538 to 3.242 | 0.0116 to 0.1132 |
| Zn–F | 18 | 2.038 | 0.0039 | 0.0035 | 0.0066 | 1.941 to 2.253 | 0.0040 to 0.0195 |
| Sn–F from 2.00 Å | 19 | 2.123 | 0.0057 | 0.0029 | 0.0051 | 1.997 to 2.267 | 0.0027 to 0.0082 |
| Sn–F from 2.49 Å | 4 | 2.557 | 0.0022 | 0.0051 | 0.0188 | 2.494 to 2.626 | 0.0170 to 0.0210 |

The atoms' vibrations in ordering F2-7, where β is the reduced partition function ratio for a nominal isotope one unit heavier than the element's mean mass
| Element | Kinetic energy at 300 K (meV) | Mean force constant (N/m) | 1000 ln β per mass unit at 300 K | At 600 K |
| --- | --- | --- | --- | --- |
| F | 44.48 | 91 | 11.02 | 2.87 |
| Mg | 48.63 | 203 | 15.06 | 3.95 |
| K | 40.27 | 47 | 1.44 | 0.36 |
| Zn | 42.22 | 185 | 2.01 | 0.52 |
| Sn | 40.96 | 214 | 0.70 | 0.18 |

Limits and warnings
The motion is harmonic, so the peaks are symmetric. These values have no error bar of their own. In a shaken cell the potential's harmonic forces are 0.99 times r²SCAN+rVV10's, and σ² goes as the inverse square root of that ratio when cold and as its inverse when hot.
In ordering F2-7 50% of the rms force at 600 K isn't harmonic, so its values at that temperature and above are rough.
For K in ordering F2-7 50% of the rms force isn't harmonic at 300 K, so that element's motion is rough from there.
In ordering F2-1 50% of the rms force at 600 K isn't harmonic, so its values at that temperature and above are rough.
In ordering F2-25 59% of the rms force at 600 K isn't harmonic, so its values at that temperature and above are rough.
For K in ordering F2-25 41% of the rms force isn't harmonic at 300 K, so that element's motion is rough from there.
No separate long-range electric term is added to the phonons, so the splitting of longitudinal from transverse optical modes is missing at Γ and rough near it.

Wall time and hardware
The phonons, the pair distributions and the neutron spectra together, in the learned potential, for ordering F2-7 (60 atoms in the cell): 40 s on one H100 and 20 CPU cores, both shared with up to five other calculations.
The phonons, the pair distributions and the neutron spectra together, in the learned potential, for ordering F2-1 (60 atoms in the cell): 38 s on one H100 and 20 CPU cores, both shared with up to five other calculations.
The phonons, the pair distributions and the neutron spectra together, in the learned potential, for ordering F2-25 (60 atoms in the cell): 49 s on one H100 and 20 CPU cores, both shared with up to five other calculations.
